# A search for the first reaction for S42: TbPrHf2F14

Its self-consistent runs, the preliminary ones and those for corrections included. Energies and band edges depend on the cutoff and k-points, and different programs and functionals share no zero
| Program | Functional | Cutoff (eV) | Cell | Å³/atom | k-points | Energy (eV) | Pressure (GPa) | Largest force (eV/Å) |
| --- | --- | --- | --- | --- | --- | --- | --- | --- |
| VASP | r2scan+rvv10 (spin) | 500 | Hf4F16 | 11.810 | 11 | −317.80547 |  | 0.0531 |
| VASP | r2scan+rvv10 | 600 | Hf4F16 | 11.557 | 6 | −317.78260 | 0.009 | 0.0222 |
| VASP | r2scan+rvv10 | 600 | Hf4F16 | 11.557 | 32 | −317.78367 | 0.046 | 0.0213 |
| VASP | r2scan+rvv10 (spin) | 500 | Hf6F24 | 12.062 | 8 | −476.41559 |  | 0.1046 |
| VASP | r2scan+rvv10 | 600 | Hf6F24 | 11.857 | 6 | −476.40001 | 0.163 | 0.0254 |
| VASP | r2scan+rvv10 | 600 | Hf6F24 | 11.857 | 21 | −476.40093 | 0.190 | 0.0243 |
| VASP | r2scan+rvv10 (spin) | 500 | O4F2 | 14.758 | 31 | −28.83843 |  | 0.2296 |
| VASP | r2scan+rvv10 | 600 | O4F2 | 12.357 | 26 | −28.93046 | −0.022 | 0.0283 |
| VASP | r2scan+rvv10 | 600 | O4F2 | 12.371 | 31 | −28.93086 | −0.003 | 0.0221 |
| VASP | r2scan+rvv10 | 600 | O4F2 | 12.371 | 158 | −28.93089 | −0.056 | 0.0213 |
| VASP | r2scan+rvv10 (spin) | 500 | Hf4O8 | 11.570 | 15 | −282.87516 |  | 0.0499 |
| VASP | r2scan+rvv10 | 600 | Hf4O8 | 11.399 | 10 | −282.89441 | −0.148 | 0.0293 |
| VASP | r2scan+rvv10 | 600 | Hf4O8 | 11.399 | 50 | −282.89560 | −0.150 | 0.0297 |
| VASP | r2scan+rvv10 (spin) | 500 | Hf8F32 | 11.915 | 6 | −635.57654 |  | 0.0982 |
| VASP | r2scan+rvv10 | 600 | Hf8F32 | 11.664 | 4 | −635.54712 | 0.130 | 0.0127 |
| VASP | r2scan+rvv10 | 600 | Hf8F32 | 11.664 | 12 | −635.54594 | 0.143 | 0.0129 |
| VASP | r2scan+rvv10 (spin) | 500 | Hf4O12F16 | 14.484 | 7 | −366.64436 |  | 6.5331 |
| VASP | r2scan+rvv10 (spin) | 600 | Hf4O12F16 | 14.883 | 6 | −373.33071 | 0.189 | 0.0798 |
| VASP | r2scan+rvv10 (spin) | 600 | Hf4O12F16 | 14.909 | 6 | −373.33062 | −0.042 | 0.0327 |
| VASP | r2scan+rvv10 | 500 | Hf4O12F16 | 14.909 | 6 | −369.79154 |  | 2.4761 |
| VASP | r2scan+rvv10 (spin) | 500 | Hf4O12F16 | 14.909 | 6 | −373.37495 |  | 0.1403 |
| VASP | r2scan+rvv10 (spin) | 500 | Hf4O12F16 | 14.909 | 6 | −373.39503 |  | 0.1188 |
| VASP | r2scan+rvv10 (spin) | 500 | Hf4O12F16 | 14.909 | 6 | −373.41012 |  | 0.1187 |
| VASP | r2scan+rvv10 | 600 | Hf4O12F16 | 14.917 | 6 | −376.12946 | −0.159 | 0.5193 |
| VASP | r2scan+rvv10 | 600 | Hf4O12F16 | 14.512 | 4 | −376.64342 | 0.099 | 0.3938 |
| VASP | r2scan+rvv10 | 600 | Hf4O12F16 | 14.527 | 6 | −376.67865 | −0.044 | 0.0276 |
| VASP | r2scan+rvv10 | 600 | Hf4O12F16 | 14.527 | 20 | −376.67845 | −0.084 | 0.0274 |
| VASP | r2scan+rvv10 (spin) | 600 | Hf4O12F16 | 14.909 | 17 | −373.36610 | −0.124 | 0.0460 |
| VASP | r2scan+rvv10 (spin) | 600 | Hf4O12F16 | 14.909 | 17 | −373.33043 | −0.056 | 0.0328 |
| VASP | r2scan+rvv10 (spin) | 500 | Hf4O12F16 | 14.527 | 14 | −376.73190 |  | 0.0709 |
| VASP | r2scan+rvv10 (spin) | 500 | Hf4O12F16 | 14.527 | 14 | −376.73420 |  | 0.1054 |
| VASP | r2scan+rvv10 (spin) | 500 | Hf4O12F16 | 14.527 | 14 | −376.73423 |  | 0.1059 |
| VASP | r2scan+rvv10 (spin) | 500 | Hf4O12F16 | 18.355 | 7 | −376.08138 |  | 0.2895 |
| VASP | r2scan+rvv10 | 600 | Hf4O12F16 | 14.271 | 5 | −376.79833 | −0.003 | 0.0274 |
| VASP | r2scan+rvv10 | 600 | Hf4O12F16 | 14.270 | 6 | −376.79745 | −0.018 | 0.0091 |
| VASP | r2scan+rvv10 | 600 | Hf4O12F16 | 14.270 | 20 | −376.79719 | −0.053 | 0.0084 |
| VASP | r2scan+rvv10 (spin) | 500 | Hf8O16 | 11.062 | 8 | −565.56277 |  | 0.0474 |
| VASP | r2scan+rvv10 | 600 | Hf8O16 | 10.921 | 8 | −565.59958 | 0.141 | 0.0074 |
| VASP | r2scan+rvv10 | 600 | Hf8O16 | 10.921 | 24 | −565.60092 | 0.155 | 0.0082 |
| VASP | r2scan+rvv10 (spin, 4f in the core) | 500 | Tb2Hf4F22 | 14.385 | 6 | −432.33877 |  | 0.2255 |
| VASP | r2scan+rvv10 (4f in the core) | 600 | Tb2Hf4F22 | 14.271 | 5 | −432.28641 | −0.023 | 0.0193 |
| VASP | r2scan+rvv10 (4f in the core) | 600 | Tb2Hf4F22 | 14.271 | 12 | −432.28862 | −0.016 | 0.0193 |
